# Phonons of F2 in DFT: Si3SnHgSe9

Calculated with VASP (r²SCAN+rVV10) and phonopy.

## The displacements

| Run | Atom | Displacement (Å) | Energy above the undisplaced cell (meV) | Restoring force over displacement (eV/Å²) | Electronic steps |
| --- | --- | --- | --- | --- | --- |
| 1 | Si 1 | −0.0173 −0.0101 −0.0000 | 3.02 | 16.929 | 15 |
| 2 | Si 1 | −0.0173 0.0101 −0.0001 | 2.73 | 14.757 | 14 |
| 3 | Si 1 | −0.0035 0.0004 −0.0197 | 2.73 | 13.860 | 16 |
| 4 | Si 4 | −0.0173 −0.0101 −0.0000 | 3.38 | 16.671 | 19 |
| 5 | Si 4 | −0.0173 0.0101 −0.0001 | 3.32 | 16.323 | 18 |
| 6 | Si 4 | −0.0035 0.0004 −0.0197 | 3.28 | 14.192 | 14 |
| 7 | Si 7 | −0.0173 −0.0101 −0.0000 | 3.47 | 17.291 | 14 |
| 8 | Si 7 | −0.0173 0.0101 −0.0001 | 2.91 | 14.218 | 15 |
| 9 | Si 7 | −0.0035 0.0004 −0.0197 | 2.82 | 13.174 | 14 |
| 10 | Si 10 | −0.0173 −0.0101 −0.0000 | 2.50 | 13.880 | 14 |
| 11 | Si 10 | −0.0173 0.0101 −0.0001 | 3.06 | 14.830 | 15 |
| 12 | Si 10 | −0.0035 0.0004 −0.0197 | 3.67 | 17.193 | 20 |
| 13 | Si 13 | −0.0173 −0.0101 −0.0000 | 3.22 | 15.559 | 35 |
| 14 | Si 13 | −0.0173 0.0101 −0.0001 | 3.36 | 16.110 | 13 |
| 15 | Si 13 | −0.0035 0.0004 −0.0197 | 2.40 | 13.743 | 14 |
| 16 | Si 16 | −0.0173 −0.0101 −0.0000 | 3.30 | 14.938 | 14 |
| 17 | Si 16 | −0.0173 0.0101 −0.0001 | 2.85 | 14.841 | 13 |
| 18 | Si 16 | −0.0035 0.0004 −0.0197 | 3.18 | 16.540 | 15 |
| 19 | Se 19 | −0.0173 −0.0101 −0.0000 | 2.06 | 11.823 | 14 |
| 20 | Se 19 | −0.0173 0.0101 −0.0001 | 2.39 | 11.110 | 19 |
| 21 | Se 19 | −0.0035 0.0004 −0.0197 | 0.30 | 1.921 | 16 |
| 22 | Se 22 | −0.0173 −0.0101 −0.0000 | 2.39 | 10.045 | 16 |
| 23 | Se 22 | −0.0173 0.0101 −0.0001 | 1.00 | 7.305 | 13 |
| 24 | Se 22 | −0.0035 0.0004 −0.0197 | 0.45 | 5.582 | 13 |
| 25 | Se 25 | −0.0173 −0.0101 −0.0000 | 0.94 | 4.359 | 15 |
| 26 | Se 25 | −0.0173 0.0101 −0.0001 | 1.97 | 10.098 | 12 |
| 27 | Se 25 | −0.0035 0.0004 −0.0197 | 3.30 | 13.369 | 12 |
| 28 | Se 28 | −0.0173 −0.0101 −0.0000 | 2.05 | 10.453 | 14 |
| 29 | Se 28 | −0.0173 0.0101 −0.0001 | 1.73 | 10.435 | 19 |
| 30 | Se 28 | −0.0035 0.0004 −0.0197 | 2.67 | 13.616 | 12 |
| 31 | Se 31 | −0.0173 −0.0101 −0.0000 | 2.66 | 11.325 | 15 |
| 32 | Se 31 | −0.0173 0.0101 −0.0001 | 1.33 | 6.631 | 11 |
| 33 | Se 31 | −0.0035 0.0004 −0.0197 | 0.92 | 4.792 | 26 |
| 34 | Se 34 | −0.0173 −0.0101 −0.0000 | 0.60 | 1.652 | 20 |
| 35 | Se 34 | −0.0173 0.0101 −0.0001 | 2.05 | 9.669 | 14 |
| 36 | Se 34 | −0.0035 0.0004 −0.0197 | 2.28 | 11.982 | 14 |
| 37 | Se 37 | −0.0173 −0.0101 −0.0000 | 2.04 | 8.182 | 14 |
| 38 | Se 37 | −0.0173 0.0101 −0.0001 | 2.19 | 9.390 | 15 |
| 39 | Se 37 | −0.0035 0.0004 −0.0197 | 2.33 | 13.245 | 16 |
| 40 | Se 40 | −0.0173 −0.0101 −0.0000 | 3.03 | 11.911 | 18 |
| 41 | Se 40 | −0.0173 0.0101 −0.0001 | 1.49 | 8.218 | 17 |
| 42 | Se 40 | −0.0035 0.0004 −0.0197 | 0.93 | 3.336 | 10 |
| 43 | Se 43 | −0.0173 −0.0101 −0.0000 | 0.06 | 7.310 | 13 |
| 44 | Se 43 | −0.0173 0.0101 −0.0001 | 1.65 | 10.924 | 14 |
| 45 | Se 43 | −0.0035 0.0004 −0.0197 | 1.09 | 4.790 | 22 |
| 46 | Se 46 | −0.0173 −0.0101 −0.0000 | 1.63 | 9.112 | 14 |
| 47 | Se 46 | −0.0173 0.0101 −0.0001 | 0.41 | 1.441 | 18 |
| 48 | Se 46 | −0.0035 0.0004 −0.0197 | 1.67 | 10.008 | 11 |
| 49 | Se 49 | −0.0173 −0.0101 −0.0000 | 1.91 | 8.027 | 17 |
| 50 | Se 49 | −0.0173 0.0101 −0.0001 | 3.05 | 10.958 | 13 |
| 51 | Se 49 | −0.0035 0.0004 −0.0197 | 0.89 | 4.615 | 16 |
| 52 | Se 52 | −0.0173 −0.0101 −0.0000 | 1.23 | 7.243 | 15 |
| 53 | Se 52 | −0.0173 0.0101 −0.0001 | 1.20 | 9.092 | 30 |
| 54 | Se 52 | −0.0035 0.0004 −0.0197 | 1.12 | 6.790 | 12 |
| 55 | Se 55 | −0.0173 −0.0101 −0.0000 | 1.84 | 9.694 | 13 |
| 56 | Se 55 | −0.0173 0.0101 −0.0001 | 1.73 | 10.095 | 19 |
| 57 | Se 55 | −0.0035 0.0004 −0.0197 | 2.57 | 13.181 | 21 |
| 58 | Se 58 | −0.0173 −0.0101 −0.0000 | 1.72 | 9.245 | 15 |
| 59 | Se 58 | −0.0173 0.0101 −0.0001 | 0.43 | 1.649 | 17 |
| 60 | Se 58 | −0.0035 0.0004 −0.0197 | 2.38 | 10.817 | 16 |
| 61 | Se 61 | −0.0173 −0.0101 −0.0000 | 0.76 | 2.086 | 12 |
| 62 | Se 61 | −0.0173 0.0101 −0.0001 | 2.30 | 9.739 | 14 |
| 63 | Se 61 | −0.0035 0.0004 −0.0197 | 2.35 | 12.088 | 15 |
| 64 | Se 64 | −0.0173 −0.0101 −0.0000 | 1.94 | 11.285 | 12 |
| 65 | Se 64 | −0.0173 0.0101 −0.0001 | 1.36 | 6.611 | 13 |
| 66 | Se 64 | −0.0035 0.0004 −0.0197 | 1.21 | 5.330 | 14 |
| 67 | Se 67 | −0.0173 −0.0101 −0.0000 | 1.65 | 7.082 | 13 |
| 68 | Se 67 | −0.0173 0.0101 −0.0001 | 2.20 | 8.376 | 13 |
| 69 | Se 67 | −0.0035 0.0004 −0.0197 | 1.50 | 6.322 | 13 |
| 70 | Se 70 | −0.0173 −0.0101 −0.0000 | 1.59 | 9.138 | 12 |
| 71 | Se 70 | −0.0173 0.0101 −0.0001 | 1.52 | 11.385 | 14 |
| 72 | Se 70 | −0.0035 0.0004 −0.0197 | 0.81 | 4.379 | 15 |
| 73 | Sn 73 | −0.0173 −0.0101 −0.0000 | 2.35 | 11.694 | 14 |
| 74 | Sn 73 | −0.0173 0.0101 −0.0001 | 2.43 | 10.682 | 14 |
| 75 | Sn 73 | −0.0035 0.0004 −0.0197 | 2.62 | 12.794 | 16 |
| 76 | Sn 76 | −0.0173 −0.0101 −0.0000 | 2.22 | 11.563 | 16 |
| 77 | Sn 76 | −0.0173 0.0101 −0.0001 | 1.84 | 10.739 | 13 |
| 78 | Sn 76 | −0.0035 0.0004 −0.0197 | 2.70 | 13.260 | 13 |
| 79 | Hg 79 | −0.0173 −0.0101 −0.0000 | 0.92 | 4.382 | 17 |
| 80 | Hg 79 | −0.0173 0.0101 −0.0001 | 2.08 | 9.086 | 14 |
| 81 | Hg 79 | −0.0035 0.0004 −0.0197 | 0.91 | 2.040 | 16 |
| 82 | Hg 82 | −0.0173 −0.0101 −0.0000 | 1.03 | 3.395 | 14 |
| 83 | Hg 82 | −0.0173 0.0101 −0.0001 | 2.15 | 8.094 | 15 |
| 84 | Hg 82 | −0.0035 0.0004 −0.0197 | 0.19 | 2.523 | 14 |
| 85 | Si 1 | 0.0173 0.0101 0.0000 | 3.67 | 16.441 | 15 |
| 86 | Si 1 | 0.0173 −0.0101 0.0001 | 3.27 | 15.112 | 13 |
| 87 | Si 1 | 0.0035 −0.0004 0.0197 | 2.68 | 13.065 | 15 |
| 88 | Si 4 | 0.0173 0.0101 0.0000 | 3.27 | 16.637 | 19 |
| 89 | Si 4 | 0.0173 −0.0101 0.0001 | 3.23 | 16.366 | 12 |
| 90 | Si 4 | 0.0035 −0.0004 0.0197 | 2.23 | 13.322 | 15 |
| 91 | Si 7 | 0.0173 0.0101 0.0000 | 3.53 | 17.570 | 15 |
| 92 | Si 7 | 0.0173 −0.0101 0.0001 | 2.70 | 13.859 | 14 |
| 93 | Si 7 | 0.0035 −0.0004 0.0197 | 2.65 | 14.061 | 14 |
| 94 | Si 10 | 0.0173 0.0101 0.0000 | 3.15 | 13.857 | 19 |
| 95 | Si 10 | 0.0173 −0.0101 0.0001 | 2.86 | 14.907 | 14 |
| 96 | Si 10 | 0.0035 −0.0004 0.0197 | 3.02 | 16.373 | 16 |
| 97 | Si 13 | 0.0173 0.0101 0.0000 | 3.02 | 15.433 | 15 |
| 98 | Si 13 | 0.0173 −0.0101 0.0001 | 3.01 | 16.043 | 12 |
| 99 | Si 13 | 0.0035 −0.0004 0.0197 | 3.30 | 14.673 | 14 |
| 100 | Si 16 | 0.0173 0.0101 0.0000 | 2.70 | 14.996 | 14 |
| 101 | Si 16 | 0.0173 −0.0101 0.0001 | 3.09 | 14.775 | 13 |
| 102 | Si 16 | 0.0035 −0.0004 0.0197 | 3.64 | 17.493 | 15 |
| 103 | Se 19 | 0.0173 0.0101 0.0000 | 2.85 | 12.640 | 15 |
| 104 | Se 19 | 0.0173 −0.0101 0.0001 | 2.05 | 11.043 | 15 |
| 105 | Se 19 | 0.0035 −0.0004 0.0197 | 0.46 | 1.956 | 14 |
| 106 | Se 22 | 0.0173 0.0101 0.0000 | 1.62 | 9.925 | 13 |
| 107 | Se 22 | 0.0173 −0.0101 0.0001 | 1.99 | 7.578 | 14 |
| 108 | Se 22 | 0.0035 −0.0004 0.0197 | 1.83 | 5.719 | 13 |
| 109 | Se 25 | 0.0173 0.0101 0.0000 | 0.84 | 4.358 | 15 |
| 110 | Se 25 | 0.0173 −0.0101 0.0001 | 2.00 | 9.591 | 44 |
| 111 | Se 25 | 0.0035 −0.0004 0.0197 | 1.91 | 12.544 | 12 |
| 112 | Se 28 | 0.0173 0.0101 0.0000 | 2.06 | 9.965 | 17 |
| 113 | Se 28 | 0.0173 −0.0101 0.0001 | 2.30 | 9.907 | 15 |
| 114 | Se 28 | 0.0035 −0.0004 0.0197 | 2.60 | 12.864 | 15 |
| 115 | Se 31 | 0.0173 0.0101 0.0000 | 1.88 | 11.251 | 13 |
| 116 | Se 31 | 0.0173 −0.0101 0.0001 | 1.38 | 6.832 | 14 |
| 117 | Se 31 | 0.0035 −0.0004 0.0197 | 0.94 | 4.747 | 17 |
| 118 | Se 34 | 0.0173 0.0101 0.0000 | 0.02 | 1.679 | 18 |
| 119 | Se 34 | 0.0173 −0.0101 0.0001 | 1.90 | 10.133 | 12 |
| 120 | Se 34 | 0.0035 −0.0004 0.0197 | 2.73 | 12.938 | 15 |
| 121 | Se 37 | 0.0173 0.0101 0.0000 | 1.31 | 8.489 | 15 |
| 122 | Se 37 | 0.0173 −0.0101 0.0001 | 1.70 | 9.898 | 28 |
| 123 | Se 37 | 0.0035 −0.0004 0.0197 | 3.15 | 14.085 | 13 |
| 124 | Se 40 | 0.0173 0.0101 0.0000 | 1.63 | 11.263 | 12 |
| 125 | Se 40 | 0.0173 −0.0101 0.0001 | 1.75 | 7.940 | 12 |
| 126 | Se 40 | 0.0035 −0.0004 0.0197 | 0.41 | 3.313 | 12 |
| 127 | Se 43 | 0.0173 0.0101 0.0000 | 2.88 | 7.455 | 11 |
| 128 | Se 43 | 0.0173 −0.0101 0.0001 | 2.73 | 11.014 | 14 |
| 129 | Se 43 | 0.0035 −0.0004 0.0197 | 0.79 | 4.564 | 18 |
| 130 | Se 46 | 0.0173 0.0101 0.0000 | 2.17 | 9.716 | 11 |
| 131 | Se 46 | 0.0173 −0.0101 0.0001 | 0.18 | 1.447 | 14 |
| 132 | Se 46 | 0.0035 −0.0004 0.0197 | 2.49 | 10.747 | 14 |
| 133 | Se 49 | 0.0173 0.0101 0.0000 | 1.42 | 8.460 | 15 |
| 134 | Se 49 | 0.0173 −0.0101 0.0001 | 1.35 | 11.039 | 12 |
| 135 | Se 49 | 0.0035 −0.0004 0.0197 | 1.04 | 4.633 | 17 |
| 136 | Se 52 | 0.0173 0.0101 0.0000 | 1.64 | 7.007 | 14 |
| 137 | Se 52 | 0.0173 −0.0101 0.0001 | 2.24 | 8.597 | 15 |
| 138 | Se 52 | 0.0035 −0.0004 0.0197 | 1.61 | 6.740 | 11 |
| 139 | Se 55 | 0.0173 0.0101 0.0000 | 1.97 | 9.282 | 13 |
| 140 | Se 55 | 0.0173 −0.0101 0.0001 | 2.24 | 9.660 | 12 |
| 141 | Se 55 | 0.0035 −0.0004 0.0197 | 2.53 | 12.247 | 14 |
| 142 | Se 58 | 0.0173 0.0101 0.0000 | 2.09 | 9.879 | 13 |
| 143 | Se 58 | 0.0173 −0.0101 0.0001 | 0.26 | 1.631 | 14 |
| 144 | Se 58 | 0.0035 −0.0004 0.0197 | 1.84 | 10.195 | 14 |
| 145 | Se 61 | 0.0173 0.0101 0.0000 | 0.09 | 2.118 | 11 |
| 146 | Se 61 | 0.0173 −0.0101 0.0001 | 1.73 | 10.275 | 17 |
| 147 | Se 61 | 0.0035 −0.0004 0.0197 | 2.62 | 12.860 | 13 |
| 148 | Se 64 | 0.0173 0.0101 0.0000 | 2.61 | 11.371 | 11 |
| 149 | Se 64 | 0.0173 −0.0101 0.0001 | 1.27 | 6.419 | 15 |
| 150 | Se 64 | 0.0035 −0.0004 0.0197 | 0.92 | 5.315 | 11 |
| 151 | Se 67 | 0.0173 0.0101 0.0000 | 1.23 | 7.313 | 13 |
| 152 | Se 67 | 0.0173 −0.0101 0.0001 | 1.27 | 8.864 | 15 |
| 153 | Se 67 | 0.0035 −0.0004 0.0197 | 1.05 | 6.327 | 14 |
| 154 | Se 70 | 0.0173 0.0101 0.0000 | 1.97 | 8.659 | 16 |
| 155 | Se 70 | 0.0173 −0.0101 0.0001 | 2.99 | 11.284 | 15 |
| 156 | Se 70 | 0.0035 −0.0004 0.0197 | 0.96 | 4.317 | 18 |
| 157 | Sn 73 | 0.0173 0.0101 0.0000 | 2.35 | 11.688 | 15 |
| 158 | Sn 73 | 0.0173 −0.0101 0.0001 | 1.83 | 10.537 | 14 |
| 159 | Sn 73 | 0.0035 −0.0004 0.0197 | 2.69 | 13.588 | 12 |
| 160 | Sn 76 | 0.0173 0.0101 0.0000 | 2.43 | 11.599 | 35 |
| 161 | Sn 76 | 0.0173 −0.0101 0.0001 | 2.52 | 10.853 | 14 |
| 162 | Sn 76 | 0.0035 −0.0004 0.0197 | 2.57 | 12.861 | 14 |
| 163 | Hg 79 | 0.0173 0.0101 0.0000 | 0.81 | 4.211 | 14 |
| 164 | Hg 79 | 0.0173 −0.0101 0.0001 | 1.58 | 9.028 | 14 |
| 165 | Hg 79 | 0.0035 −0.0004 0.0197 | −0.11 | 2.065 | 17 |
| 166 | Hg 82 | 0.0173 0.0101 0.0000 | 0.30 | 3.357 | 12 |
| 167 | Hg 82 | 0.0173 −0.0101 0.0001 | 1.11 | 8.101 | 17 |
| 168 | Hg 82 | 0.0035 −0.0004 0.0197 | 0.85 | 2.477 | 11 |

## The run that the report quotes

```
DAV:   9    -0.139495461715E+04    0.20099E-04   -0.98542E-04  5496   0.672E-02    0.724E-02
DAV:  10    -0.139495448584E+04    0.13131E-03   -0.21200E-04  5336   0.517E-02    0.326E-02
DAV:  11    -0.139495444423E+04    0.41614E-04   -0.18223E-04  5016   0.265E-02    0.114E-02
DAV:  12    -0.139495445642E+04   -0.12189E-04   -0.65117E-06  2864   0.175E-02    0.958E-03
DAV:  13    -0.139495444427E+04    0.12153E-04   -0.23563E-06  2440   0.185E-02    0.456E-03
DAV:  14    -0.139495444103E+04    0.32386E-05   -0.21762E-06  2368   0.144E-02    0.283E-03
DAV:  15    -0.139495444147E+04   -0.44300E-06   -0.18368E-06  2272   0.145E-02
   1 F= -.13949544E+04 E0= -.13949544E+04  d E =-.381162E-27
```

```
  FREE ENERGIE OF THE ION-ELECTRON SYSTEM (eV)
  ---------------------------------------------------
  free  energy   TOTEN  =     -1394.95444147 eV

  energy  without entropy=    -1394.95444147  energy(sigma->0) =    -1394.95444147
 POSITION                                       TOTAL-FORCE (eV/Angst)
 -----------------------------------------------------------------------------------
    -16.04613      3.36672    -18.17725        -0.015759     -0.005070      0.001078
     -9.34538      3.37045    -18.15220        -0.017376     -0.006979      0.001849
    -12.68789     -2.48719    -18.15183        -0.019503     -0.002252      0.005606
    -18.29776      1.25507    -11.60023         0.002481      0.000596      0.024858
    -11.59701      1.25880    -11.57518         0.002399      0.000662      0.024360
     -4.89625      1.26253    -11.55013         0.002302      0.000673      0.024614
    -15.94347      1.23192    -13.43128         0.001720     -0.004677      0.007871
     -9.24272      1.23565    -13.40623         0.001361     -0.004894      0.007637
    -12.58523     -4.62200    -13.40586         0.001134     -0.005265      0.008159
     -9.29893     -2.81807     -8.64762        -0.004361     -0.021299      0.016947
    -12.65718      3.03585     -8.67304        -0.005616     -0.019389      0.016892
    -15.99969     -2.82180     -8.67267        -0.004184     -0.020145      0.017157
    -18.01920      1.00833     -0.67580        -0.045829     -0.004612     -0.005559
    -11.31844      1.01205     -0.65075         0.008939     -0.003871     -0.022190
     -4.61769      1.01578     -0.62570         0.008880     -0.005442     -0.020489
    -16.02648      1.03872     -3.59498        -0.060368      0.024051     -0.352849
     -9.32918      1.04286     -3.58962         0.006339      0.022092     -0.015882
     -2.62843      1.04659     -3.56457         0.006054      0.020636     -0.015880
    -18.05996      2.85675    -17.39157        -0.005590     -0.026164     -0.003483
    -11.35920      2.86048    -17.36652        -0.004841     -0.025321     -0.002930
    -14.70171     -2.99716    -17.36616        -0.003412     -0.026705     -0.004012
     -5.22691     -0.50684    -17.27106        -0.002791      0.042851     -0.033115
    -18.62842     -0.51430    -17.32116        -0.002561      0.042633     -0.034159
    -11.92767     -0.51057    -17.29611        -0.002640      0.041791     -0.034008
    -11.30609     -4.30847    -17.67962         0.006096      0.005468      0.030151
    -14.66434      1.54545    -17.70504        -0.000720      0.005720      0.034031
     -7.96358      1.54918    -17.67998        -0.000429      0.006220      0.033999
    -16.07632      1.25953    -11.11995        -0.009987      0.015255      0.001495
     -9.37556      1.26325    -11.09490        -0.010048      0.015218      0.001593
    -12.71807     -4.59439    -11.09453        -0.009720      0.015252      0.001630
     -8.32154     -0.98220     -7.70082         0.009800      0.019926     -0.002465
    -11.67978      4.87172     -7.72623         0.009786      0.019918     -0.003193
    -15.02229     -0.98593     -7.72587         0.009446      0.020328     -0.002668
     -9.36003     -2.70436    -10.92289         0.012081      0.010905     -0.012908
    -12.71827      3.14956    -10.94830         0.012611      0.010272     -0.012691
    -16.06078     -2.70809    -10.94794         0.012147      0.010416     -0.012735
    -18.21141      1.43129    -13.89559         0.019458      0.005472     -0.023020
    -11.51065      1.43501    -13.87054         0.019405      0.005482     -0.022870
     -4.80990      1.43874    -13.84548         0.019308      0.005591     -0.023086
    -14.63333      2.75640    -14.36478         0.014283      0.040669      0.010933
     -7.93257      2.76013    -14.33973         0.014499      0.041298      0.010730
    -11.27508     -3.09752    -14.33936         0.014754      0.040671      0.009860
     -8.65907     -0.82766    -14.17445        -0.056774     -0.043021      0.015131
    -12.01731      5.02626    -14.19986        -0.056808     -0.042777      0.014738
    -15.35982     -0.83139    -14.19950        -0.056886     -0.043163      0.014994
     -6.00278     -0.70399    -11.24120        -0.003890     -0.017784     -0.020568
    -19.40429     -0.71144    -11.29130        -0.003925     -0.017970     -0.020704
    -12.70353     -0.70771    -11.26625        -0.003672     -0.017618     -0.020640
    -14.75719      3.01980     -7.75085         0.032583     -0.030371     -0.009296
     -8.05643      3.02353     -7.72580         0.032341     -0.029596     -0.008505
    -11.39894     -2.83411     -7.72544         0.032258     -0.030008     -0.009515
    -18.24077      1.25834     -7.79841        -0.022032      0.017446     -0.007379
    -11.54002      1.26207     -7.77336        -0.022229      0.017034     -0.006681
     -4.83926      1.26580     -7.74831        -0.021997      0.017133     -0.008031
    -15.83096      0.99463     -1.34994         0.040971      0.005629      0.194503
     -9.13021      0.99836     -1.32488        -0.011843      0.009414      0.003176
     -2.42945      1.00208     -1.29983        -0.011611      0.009698      0.002391
     -5.75323     -0.92752     -0.97428        -0.001498     -0.008351      0.014990
     -9.11148      4.92640     -0.99970         0.006116     -0.006239      0.019218
    -12.45399     -0.93124     -0.99933        -0.002876     -0.013102      0.015521
    -12.41469      2.95170     -1.11789         0.017819      0.002543     -0.006525
     -5.71393      2.95542     -1.09283         0.017184      0.000259     -0.006443
     -9.05644     -2.90222     -1.09247         0.027017     -0.002465     -0.010836
     -3.62298     -0.73272     -4.59109        -0.006434     -0.016579      0.009897
    -17.02449     -0.74018     -4.64119         0.017105      0.050909      0.070219
    -10.32373     -0.73645     -4.61614        -0.006101     -0.020207      0.008749
     -7.08605     -3.00337     -4.42501         0.072823     -0.069193      0.061730
    -10.44430      2.85055     -4.45042         0.016545     -0.016031      0.009919
    -13.78681     -3.00710     -4.45006         0.019197     -0.014455      0.008960
    -13.91790      1.11872     -4.47905        -0.066354      0.016381      0.041186
     -7.21715      1.12245     -4.45400        -0.028513      0.031989      0.003456
    -10.55966     -4.73520     -4.45364        -0.030175      0.028017      0.004571
     -5.94161     -0.90129     -3.50896        -0.005079     -0.023030     -0.013624
     -9.29985      4.95263     -3.53438         0.023833     -0.018939     -0.020115
    -12.64236     -0.90502     -3.53401         0.012074     -0.007924     -0.009849
     -5.96533     -0.83415     -8.70258        -0.012434      0.010998      0.005536
    -19.36684     -0.84160     -8.75268        -0.012606      0.012322      0.005497
    -12.66608     -0.83788     -8.72763        -0.013568      0.010850      0.004860
     -6.15283     -1.09130    -14.70819         0.008917     -0.010639      0.024544
    -19.55434     -1.09876    -14.75829         0.009016     -0.011400      0.025541
    -12.85359     -1.09503    -14.73324         0.008650     -0.010142      0.024482
     -9.38054     -0.85167    -16.86430         0.024883     -0.007693     -0.018845
    -12.73879      5.00225    -16.88972         0.023389     -0.011555     -0.018731
    -16.08130     -0.85539    -16.88935         0.025035     -0.008350     -0.018777
 -----------------------------------------------------------------------------------
    total drift:                                0.003062     -0.001772      0.018737
```

## Frequencies at the wave vectors that the supercell holds, in THz

(−0.333, 0.333, 0.000): 0.74 0.81 0.86 0.97 1.06 1.18 1.20 1.27 1.31 1.38 1.42 1.48 1.54 1.61 1.66 1.69 1.73 1.78 1.94 2.03 2.05 2.12 2.18 2.23 2.37 2.43 2.48 2.57 2.76 2.89 2.93 2.95 3.07 3.13 3.30 3.34 3.45 3.62 3.70 3.81 3.86 3.88 3.94 4.02 4.14 4.26 4.83 4.94 5.31 5.37 5.61 5.67 5.72 5.78 6.27 6.28 6.46 6.58 6.72 6.73 6.94 7.00 7.12 7.14 7.21 7.24 10.20 10.23 11.49 11.53 11.98 12.07 12.22 12.26 12.43 12.59 12.79 13.06 13.30 13.63 13.89 13.99 14.29 14.45
